# Excerpts of the DFT runs: Ag4B2OF8

Calculated with VASP (r²SCAN+rVV10).

The nominal charges in Ag4B2OF8 are Ag +1, B +3, O -2 and F -1.

VASP, the last line of OSZICAR for every state that had DFT:
polymorph S1, state S1, 30 atoms: 1 F= -.29704914E+03 E0= -.29704914E+03  d E =-.769060E-87
    E0 / atoms = -297.04914 / 30 = -9.90164 eV
polymorph S2, state S2, 60 atoms: 1 F= -.59397763E+03 E0= -.59397763E+03  d E =-.173954E-15
    E0 / atoms = -593.97763 / 60 = -9.89963 eV
polymorph S3, state S3, 60 atoms: 1 F= -.59393376E+03 E0= -.59393376E+03  d E =-.144991E-13
    E0 / atoms = -593.93376 / 60 = -9.89890 eV
polymorph S38, state S38, 30 atoms: 1 F= -.29693081E+03 E0= -.29693081E+03  d E =-.376653E-57
    E0 / atoms = -296.93081 / 30 = -9.89769 eV
polymorph S38, state S34, 30 atoms: 1 F= -.29693057E+03 E0= -.29693057E+03  d E =-.736390E-25
    E0 / atoms = -296.93057 / 30 = -9.89769 eV
polymorph S5, state S5, 60 atoms: 1 F= -.59383529E+03 E0= -.59383529E+03  d E =-.271400E-15
    E0 / atoms = -593.83529 / 60 = -9.89725 eV
polymorph S4, state S4, 30 atoms: 1 F= -.29691522E+03 E0= -.29691522E+03  d E =-.215669E-27
    E0 / atoms = -296.91522 / 30 = -9.89717 eV
polymorph S6, state S6, 60 atoms: 1 F= -.59380395E+03 E0= -.59380395E+03  d E =-.658412E-15
    E0 / atoms = -593.80395 / 60 = -9.89673 eV
polymorph S7, state S7, 60 atoms: 1 F= -.59377822E+03 E0= -.59377822E+03  d E =-.334741E-23
    E0 / atoms = -593.77822 / 60 = -9.89630 eV
polymorph S8, state S8, 60 atoms: 1 F= -.59373588E+03 E0= -.59373588E+03  d E =-.993575E-79
    E0 / atoms = -593.73588 / 60 = -9.89560 eV
polymorph S15, state S15, 30 atoms: 1 F= -.29675400E+03 E0= -.29675400E+03  d E =-.697271E-75
    E0 / atoms = -296.75400 / 30 = -9.89180 eV
polymorph S77, state S77, 60 atoms: 1 F= -.59346203E+03 E0= -.59346203E+03  d E =-.547126E-49
    E0 / atoms = -593.46203 / 60 = -9.89103 eV
polymorph S102, state S102, 30 atoms: 1 F= -.29664579E+03 E0= -.29664579E+03  d E =-.101868E-10
    E0 / atoms = -296.64579 / 30 = -9.88819 eV
polymorph S476, state S476, 30 atoms: 1 F= -.29662885E+03 E0= -.29662885E+03  d E =-.170349E-35
    E0 / atoms = -296.62885 / 30 = -9.88763 eV
polymorph S189, state S189, 60 atoms: 1 F= -.59278815E+03 E0= -.59278815E+03  d E =-.235406E-81
    E0 / atoms = -592.78815 / 60 = -9.87980 eV
The same for the competing phases that are in no reaction up to 1200 K:
AgF (a lone molecule), 2 atoms: 1 F= -.21106276E+02 E0= -.21106276E+02  d E =-.125412E-23
    E0 / atoms = -21.10628 / 2 = -10.55314 eV

VASP's OSZICAR for state S38:
       N       E                     dE             d eps       ncg     rms          rms(c)
DAV:   1    -0.297040296937E+03   -0.29704E+03   -0.71447E+00 13200   0.164E+01    0.278E+00
DAV:   2    -0.296940689680E+03    0.99607E-01   -0.52596E-01 13760   0.729E+00    0.142E+00
DAV:   3    -0.296932949624E+03    0.77401E-02   -0.10038E-01 13848   0.194E+00    0.716E-01
DAV:   4    -0.296931321297E+03    0.16283E-02   -0.11821E-02 13952   0.877E-01    0.230E-01
DAV:   5    -0.296930738984E+03    0.58231E-03   -0.31314E-03 16304   0.427E-01    0.628E-02
DAV:   6    -0.296930818522E+03   -0.79538E-04   -0.81971E-04 12824   0.212E-01    0.401E-02
DAV:   7    -0.296930791804E+03    0.26717E-04   -0.98142E-05 11536   0.121E-01    0.179E-02
DAV:   8    -0.296930804008E+03   -0.12204E-04   -0.11315E-04 11024   0.666E-02    0.108E-02
DAV:   9    -0.296930806895E+03   -0.28875E-05   -0.20608E-05  7208   0.425E-02
   1 F= -.29693081E+03 E0= -.29693081E+03  d E =-.376653E-57

VASP's OUTCAR for state S38, positions and forces, with the atoms in the order B B B B O O F F F F F F F F F F F F F F F F Ag Ag Ag Ag Ag Ag Ag Ag:
 POSITION                                       TOTAL-FORCE (eV/Angst)
 -----------------------------------------------------------------------------------
      4.62022     -1.07698      6.05798         0.000595     -0.003426     -0.008824
      4.29747      3.50959      3.13875        -0.002658     -0.008424     -0.005983
     -0.72510      1.14853      5.86552        -0.004927      0.004772      0.000138
      1.76796     -0.30950      3.03810        -0.000882      0.001026      0.003070
      5.28238     -0.09385      5.28961         0.003394      0.001210      0.003247
     -1.71017      4.75157      3.71589         0.010097     -0.001244     -0.018311
      2.64725      0.44379      3.84837        -0.017281     -0.004012     -0.001873
      0.24180      1.64656      4.96908         0.004806     -0.001070      0.004878
      3.33024      3.01119      4.03534         0.001995      0.004598     -0.013783
      0.92645      4.21409      5.15554         0.001760     -0.003624     -0.001202
      2.60111      1.92188      8.31730        -0.006359      0.005581     -0.005571
      4.97671      0.37777      0.82706        -0.005240      0.004271      0.002957
      3.60866      3.86822      1.93317         0.010216     -0.006217      0.010973
      3.84468     -0.51393      7.11568        -0.012691      0.005947      0.013116
     -0.27794      5.17525      1.88520         0.002250     -0.003578      0.005457
     -0.03717      0.79068      7.07127        -0.004921     -0.002828      0.000932
      2.70080      4.05015      6.58031         0.004610     -0.004331      0.008894
     -1.48254      2.59707      2.79145        -0.017731      0.017472      0.007605
     -1.62205      2.18931      6.20930         0.008442     -0.003212     -0.005825
      0.86753      0.61034      2.42932         0.005453     -0.004589      0.000570
     -1.40784      4.26884      8.17453        -0.005152      0.004283     -0.000956
      0.96645      2.72454      0.69039         0.009036     -0.002077      0.004694
      0.55005      3.06438      8.45594         0.001244     -0.005288     -0.004102
      3.00723      1.57620      0.54781        -0.002791      0.007906      0.006398
     -2.05302      1.59679      9.09775         0.005680      0.005125      0.005447
     -0.64179     -1.42810      9.15822         0.011540      0.000794     -0.009328
     -1.47988      4.76947      5.96838        -0.007165      0.006032     -0.000861
      1.05239      3.15165      2.95501        -0.006625      0.000995     -0.001628
      2.51887      1.51438      6.04842         0.003111     -0.007108     -0.001821
      5.04797     -0.10876      3.03695         0.010194     -0.008985      0.001696
 -----------------------------------------------------------------------------------
    total drift:                               -0.004928      0.003934      0.012284
